# The study of self-trapping for MgZn2OF4: Mg5Zn4O2F14

Its other runs
| Program | Run | Functional | Cutoff or basis | Atoms | k-mesh | Energy (eV) | Levels round the gap (eV) |
| --- | --- | --- | --- | --- | --- | --- | --- |
| VASP | supercell | pbesol | 420 eV | 128 | one point | −612.52690 | 0.247 0.418 3.189 4.141 |
| VASP | supercell | r2scan+rvv10 | 420 eV | 128 | one point | −973.54983 | −0.020 0.173 3.434 4.403 |
| VASP | neutral supercell distorted for a carrier | pbesol | 420 eV | 128 | one point | −611.88762 | 0.655 0.814 3.326 4.266 |
| VASP | neutral supercell distorted for a carrier | pbesol | 420 eV | 128 | one point | −612.03076 | 0.574 0.807 3.332 4.274 |
| VASP | neutral supercell distorted for a carrier | pbesol | 420 eV | 128 | one point | −612.32425 | 0.456 0.636 3.354 4.316 |
| VASP | neutral supercell distorted for a carrier | pbesol | 420 eV | 128 | one point | −612.06931 | 0.590 0.721 3.273 4.220 |
| VASP | neutral supercell distorted for a carrier | pbesol | 420 eV | 128 | one point | −610.28571 | 0.581 1.571 3.052 3.996 |
| VASP | neutral supercell distorted for a carrier | pbesol | 420 eV | 128 | one point | −610.51601 | 0.500 0.831 3.200 4.136 |
| VASP | neutral supercell distorted for a carrier | pbesol | 420 eV | 128 | one point | −611.95714 | 0.656 0.869 3.377 4.312 |
| VASP | neutral supercell distorted for a carrier | r2scan+rvv10 | 420 eV | 128 | one point | −972.95263 | 0.433 0.681 3.642 4.591 |
| VASP | neutral supercell distorted for a carrier | r2scan+rvv10 | 420 eV | 128 | one point | −973.07739 | 0.366 0.460 3.526 4.490 |
| VASP | supercell | pbesol | 420 eV | 128 | one point | −612.52651 | 0.248 0.419 3.188 4.139 |
| VASP | supercell | pbesol | 420 eV | 128 | one point | −612.52628 | 0.249 0.419 3.189 4.140 |
| VASP | neutral supercell distorted for a carrier | r2scan+rvv10 | 420 eV | 128 | one point | −972.83763 | 0.478 0.664 3.604 4.559 |
